# Excerpts of the DFT runs: Cs15Na3Nb2V2AsPO24

Calculated with VASP (r²SCAN+rVV10).

The nominal charges in Cs15Na3Nb2V2AsPO24 are Cs +1, Na +1, Nb +5, V +5, As +5, P +5 and O -2.

VASP, the last line of OSZICAR for every state that had DFT:
polymorph F2, state F2-1, 48 atoms: 1 F= -.76105043E+03 E0= -.76105043E+03  d E =-.562162E-14
    E0 / atoms = -761.05043 / 48 = -15.85522 eV
polymorph F2, state F2-5, 48 atoms: 1 F= -.76105050E+03 E0= -.76105050E+03  d E =-.827984E-13
    E0 / atoms = -761.05050 / 48 = -15.85522 eV
polymorph F2, state F1-1, 48 atoms: 1 F= -.76105040E+03 E0= -.76105040E+03  d E =-.989211E-18
    E0 / atoms = -761.05040 / 48 = -15.85522 eV
polymorph F2, state F1-6, 48 atoms: 1 F= -.76103378E+03 E0= -.76103378E+03  d E =-.339195E-63
    E0 / atoms = -761.03378 / 48 = -15.85487 eV
polymorph F2, state F2-16, 48 atoms: 1 F= -.76100355E+03 E0= -.76100355E+03  d E =-.613474E-62
    E0 / atoms = -761.00355 / 48 = -15.85424 eV
polymorph F2, state F2-38, 48 atoms: 1 F= -.76098213E+03 E0= -.76098213E+03  d E =-.367830E-15
    E0 / atoms = -760.98213 / 48 = -15.85379 eV
polymorph F2, state F1-47, 48 atoms: 1 F= -.76098110E+03 E0= -.76098110E+03  d E =-.665939E-44
    E0 / atoms = -760.98110 / 48 = -15.85377 eV
polymorph F2, state F2-90, 48 atoms: 1 F= -.76083243E+03 E0= -.76083243E+03  d E =-.332841E-16
    E0 / atoms = -760.83243 / 48 = -15.85068 eV
polymorph F2, state F1-SQS, 48 atoms: 1 F= -.76080340E+03 E0= -.76080340E+03  d E =-.172876E-23
    E0 / atoms = -760.80340 / 48 = -15.85007 eV
polymorph S155, state S154, 48 atoms: 1 F= -.76074792E+03 E0= -.76074792E+03  d E =-.142174E-14
    E0 / atoms = -760.74792 / 48 = -15.84891 eV
polymorph S155, state S155, 48 atoms: 1 F= -.76074796E+03 E0= -.76074796E+03  d E =-.133138E-17
    E0 / atoms = -760.74796 / 48 = -15.84892 eV
polymorph F3, state F3-1, 48 atoms: 1 F= -.76072432E+03 E0= -.76072432E+03  d E =-.387145E-41
    E0 / atoms = -760.72432 / 48 = -15.84842 eV
polymorph S155, state S195, 48 atoms: 1 F= -.76071513E+03 E0= -.76071513E+03  d E =-.918344E-15
    E0 / atoms = -760.71513 / 48 = -15.84823 eV
polymorph F3, state F3-5, 48 atoms: 1 F= -.76068393E+03 E0= -.76068393E+03  d E =-.908626E-50
    E0 / atoms = -760.68393 / 48 = -15.84758 eV
polymorph S205, state S205, 48 atoms: 1 F= -.76067858E+03 E0= -.76067858E+03  d E =-.157306E-63
    E0 / atoms = -760.67858 / 48 = -15.84747 eV
polymorph S205, state S196, 48 atoms: 1 F= -.76067694E+03 E0= -.76067694E+03  d E =-.467353E-13
    E0 / atoms = -760.67694 / 48 = -15.84744 eV
polymorph S236, state S236, 48 atoms: 1 F= -.76067161E+03 E0= -.76067161E+03  d E =-.795579E-13
    E0 / atoms = -760.67161 / 48 = -15.84733 eV
polymorph S243, state S243, 48 atoms: 1 F= -.76066830E+03 E0= -.76066830E+03  d E =-.501928E-18
    E0 / atoms = -760.66830 / 48 = -15.84726 eV
polymorph S267, state S267, 48 atoms: 1 F= -.76064259E+03 E0= -.76064259E+03  d E =-.133212E-50
    E0 / atoms = -760.64259 / 48 = -15.84672 eV
polymorph F3, state F3-36, 48 atoms: 1 F= -.76063421E+03 E0= -.76063421E+03  d E =-.126758E-44
    E0 / atoms = -760.63421 / 48 = -15.84655 eV
polymorph S296, state S296, 48 atoms: 1 F= -.76063060E+03 E0= -.76063060E+03  d E =-.107373E-12
    E0 / atoms = -760.63060 / 48 = -15.84647 eV
polymorph S296, state S328, 48 atoms: 1 F= -.76062159E+03 E0= -.76062159E+03  d E =-.996351E-13
    E0 / atoms = -760.62159 / 48 = -15.84628 eV
polymorph S286, state S286, 48 atoms: 1 F= -.76058932E+03 E0= -.76058932E+03  d E =-.237803E-46
    E0 / atoms = -760.58932 / 48 = -15.84561 eV
polymorph S321, state S321, 48 atoms: 1 F= -.76058737E+03 E0= -.76058737E+03  d E =-.165087E-41
    E0 / atoms = -760.58737 / 48 = -15.84557 eV
polymorph S256, state S256, 48 atoms: 1 F= -.76057065E+03 E0= -.76057065E+03  d E =-.212086E-12
    E0 / atoms = -760.57065 / 48 = -15.84522 eV
polymorph F3, state F3-92, 48 atoms: 1 F= -.76055183E+03 E0= -.76055183E+03  d E =-.130766E-52
    E0 / atoms = -760.55183 / 48 = -15.84483 eV
polymorph S599, state S599, 48 atoms: 1 F= -.76048367E+03 E0= -.76048367E+03  d E =-.120830E-14
    E0 / atoms = -760.48367 / 48 = -15.84341 eV
polymorph F4, state F4-1, 48 atoms: 1 F= -.75940371E+03 E0= -.75940371E+03  d E =-.799473E-25
    E0 / atoms = -759.40371 / 48 = -15.82091 eV
polymorph F4, state F4-33, 48 atoms: 1 F= -.75923609E+03 E0= -.75923609E+03  d E =-.663257E-32
    E0 / atoms = -759.23609 / 48 = -15.81742 eV
The same for the competing phases that are in no reaction up to 1200 K:
Cs3O4P, 32 atoms: 1 F= -.51995308E+03 E0= -.51995308E+03  d E =-.780529E-22
    E0 / atoms = -519.95308 / 32 = -16.24853 eV

VASP's OSZICAR for state F2-5:
       N       E                     dE             d eps       ncg     rms          rms(c)
DAV:   1    -0.764768705635E+03   -0.76477E+03   -0.13684E+01  9480   0.288E+01    0.277E+01
DAV:   2    -0.763264945777E+03    0.15038E+01   -0.10429E+01 10820   0.271E+01    0.163E+01
DAV:   3    -0.762111345774E+03    0.11536E+01   -0.65454E+00 10520   0.271E+01    0.103E+01
DAV:   4    -0.761039967903E+03    0.10714E+01   -0.11375E+00 10080   0.784E+00    0.175E+00
DAV:   5    -0.761052604358E+03   -0.12636E-01   -0.19428E-01 10310   0.167E+00    0.178E+00
DAV:   6    -0.761052602920E+03    0.14379E-05   -0.13174E-02 11070   0.838E-01    0.893E-01
DAV:   7    -0.761051346936E+03    0.12560E-02   -0.36678E-03 10690   0.546E-01    0.576E-01
DAV:   8    -0.761050882946E+03    0.46399E-03   -0.14290E-03 10720   0.296E-01    0.249E-01
DAV:   9    -0.761050554499E+03    0.32845E-03   -0.84440E-04  9950   0.165E-01    0.143E-01
DAV:  10    -0.761050497207E+03    0.57292E-04   -0.17626E-04  8440   0.604E-02    0.570E-02
DAV:  11    -0.761050502316E+03   -0.51082E-05   -0.11314E-05  4830   0.240E-02
   1 F= -.76105050E+03 E0= -.76105050E+03  d E =-.106335E-24

VASP's OUTCAR for state F2-5, positions and forces, with the atoms in the order O O O O O O O O O O O O O O O O O O O O O O O O Na Na Na P V V As Nb Nb Cs Cs Cs Cs Cs Cs Cs Cs Cs Cs Cs Cs Cs Cs Cs:
 POSITION                                       TOTAL-FORCE (eV/Angst)
 -----------------------------------------------------------------------------------
      1.48225      4.63476      4.51119         0.002606     -0.003031     -0.003974
      5.91864      4.17270      9.62658         0.001820      0.001057      0.003505
      5.01488      4.94045      1.42970         0.009714      0.008081      0.009656
      7.84877      3.17966      4.72505        -0.002997     -0.000349      0.001341
      3.26725      2.92438     10.38803        -0.000519     -0.000730     -0.000041
      6.60277      4.54576     13.55814        -0.011633     -0.007373      0.006471
      3.48992      5.92287     10.00613        -0.002770      0.004142     -0.003501
      8.21162      1.72636      0.04303        -0.006350      0.009005     -0.002251
      7.62069      5.71749      4.77023         0.002233      0.003338      0.003740
      3.76869      4.15978      7.57972         0.001690     -0.002763      0.001625
     11.74063      8.17072     12.39684         0.006179     -0.006252     -0.011158
      8.23411      4.55623      2.62736        -0.002711      0.000524      0.004601
      4.60700      8.24442      6.30653        -0.004265     -0.003103     -0.002763
      8.78272      0.57021      7.87540        -0.005907      0.006592      0.007149
      1.91775      8.42527      0.05116         0.010833      0.002989      0.006490
      2.38444      8.58570      4.31003         0.004855     -0.002225     -0.002759
      6.48238      0.21230      9.36759         0.005232     -0.007746      0.004810
      7.93960      8.04827      1.47177        -0.007265     -0.002169      0.005637
      8.67701      6.94593      9.31962         0.010664      0.001816     -0.003850
      8.92524      5.66878     12.46017        -0.005769      0.008691     -0.013677
      4.39652      1.84313      4.37887        -0.003941     -0.003338      0.004503
      8.93384      0.54751     10.69508        -0.010760     -0.005700     -0.012741
      8.87859      2.96107     13.18629         0.006111     -0.004061     -0.005285
      5.10366      7.74359      3.30495         0.001552      0.007453      0.004731
      6.69319      6.30282      2.49541         0.001344     -0.005198     -0.000019
     10.21778      7.00407     11.10170        -0.002981     -0.000592      0.001373
     10.48859      1.71365     11.96141         0.001976      0.000795      0.001096
      8.40616      4.51699      4.17550        -0.000042      0.002518     -0.005225
      8.42574      0.02538      0.06815        -0.000947     -0.002270     -0.000698
      8.31227      4.53378     13.60174        -0.002819     -0.008175      0.001922
      8.39562      8.63185      9.31278         0.002047      0.006922      0.009853
      4.08653      4.27976      9.40676         0.000258     -0.002697     -0.004375
      3.96529      0.05299      4.56579         0.002336      0.000108      0.000664
      6.42521      6.34345      7.44066        -0.000191     -0.000454      0.000754
      6.16024      2.03949     11.83562        -0.000854     -0.001036     -0.003064
      6.31693      2.33590      2.16725         0.000579      0.001662      0.000793
      6.15086      2.17733      7.05745         0.001963      0.000183      0.000580
      6.19847      6.69390     11.43160         0.001758      0.000534     -0.005203
      4.58412      4.73670      4.55945        -0.001028      0.001240      0.000808
      8.83853      3.96907      9.95756         0.001486     -0.001427     -0.002862
     11.89750      4.78325     13.32434         0.002678      0.000798     -0.001012
      1.87456      2.36759      6.30186         0.001280      0.001098     -0.000566
      2.20113      6.44698      2.18224        -0.001420      0.000024      0.001710
     10.38641      6.55232      6.80437        -0.001407      0.000974      0.001652
      2.00761      2.41651      2.13753        -0.001714     -0.000263      0.000942
      8.00370      8.63894      4.51215        -0.000912     -0.000344      0.000254
      3.51452      0.17632      9.23675        -0.000585      0.000016     -0.000433
      4.99196      8.21113      0.22914        -0.001410      0.000733     -0.001205
 -----------------------------------------------------------------------------------
    total drift:                                0.004441     -0.002382      0.001694
